# The insertion of one atom for Li: Li20Zr2Ti

Its self-consistent runs, the preliminary ones and those for corrections included. Energies and band edges depend on the cutoff and k-points, and different programs and functionals share no zero
| Program | Functional | Cutoff (eV) | Cell | Å³/atom | k-points | Energy (eV) | Pressure (GPa) | Largest force (eV/Å) |
| --- | --- | --- | --- | --- | --- | --- | --- | --- |
| VASP | r2scan+rvv10 | 600 | Li9H1 | 18.067 | 16 | −40.64299 | −0.256 | 0.0440 |
| VASP | r2scan+rvv10 (spin) | 600 | Li9H1 | 18.067 | 16 | −40.64299 | −0.256 | 0.0440 |
| VASP | r2scan+rvv10 | 600 | Li9H1 | 17.956 | 16 | −40.65618 | −0.004 | 0.0153 |
| VASP | r2scan+rvv10 | 600 | Li9H1 | 19.210 | 16 | −40.43401 | −0.225 | 0.0966 |
| VASP | r2scan+rvv10 (spin) | 600 | Li9H1 | 19.210 | 16 | −40.43401 | −0.225 | 0.0966 |
| VASP | r2scan+rvv10 (spin) | 600 | Li9H1 | 19.210 | 16 | −40.43401 | −0.226 | 0.0966 |
| VASP | r2scan+rvv10 | 600 | Li9H1 | 19.181 | 16 | −40.44291 | −0.012 | 0.0152 |
| VASP | r2scan+rvv10 | 600 | Li9H1 | 18.747 | 23 | −40.44401 | −0.292 | 0.0788 |
| VASP | r2scan+rvv10 (spin) | 600 | Li9H1 | 18.747 | 23 | −40.44394 | −0.292 | 0.0787 |
| VASP | r2scan+rvv10 (spin) | 600 | Li9H1 | 18.747 | 23 | −40.44401 | −0.292 | 0.0788 |
| VASP | r2scan+rvv10 | 600 | Li9H1 | 18.061 | 23 | −40.58157 | −0.001 | 0.0330 |
| VASP | r2scan+rvv10 | 600 | Li9H1 | 18.040 | 23 | −40.58220 | 0.013 | 0.0295 |
| VASP | r2scan+rvv10 | 600 | Li9H1 | 17.960 | 16 | −40.65662 | 0.002 | 0.0062 |
| VASP | r2scan+rvv10 | 600 | Li9H1 | 17.960 | 47 | −40.65612 | −0.127 | 0.0328 |
| VASP | r2scan+rvv10 | 600 | Li9 | 20.800 | 16 | −36.61436 | 0.023 | 0.0094 |
| VASP | r2scan+rvv10 | 600 | Li9 | 20.800 | 47 | −36.56096 | −0.088 | 0.0083 |
| VASP | r2scan+rvv10 | 600 | Li9 | 20.817 | 16 | −36.61526 | 0.001 | 0.0032 |
| VASP | r2scan+rvv10 | 600 | Li9 | 20.817 | 47 | −36.55945 | −0.094 | 0.0156 |
